# A shear to the peak of the stress for S15: CsRbZn3AuH9

Its self-consistent runs, the preliminary ones and those for corrections included. Energies and band edges depend on the cutoff and k-points, and different programs and functionals share no zero. A gap that is reported also takes in k-points off these meshes
| Program | Functional | Cutoff (eV) | Cell | Å³/atom | k-points | Energy (eV) | Band edges on its mesh (eV) | Pressure (GPa) | Largest force (eV/Å) |
| --- | --- | --- | --- | --- | --- | --- | --- | --- | --- |
| Our DFT code | r2scan+rvv10 | 500 | Cs4Rb4Au4Zn12H36 | 16.217 | 7 | −128958.14160 | 4.5544 6.0646 | 0.000 | 0.0007 |
| Our DFT code | r2scan+rvv10 | 500 | Cs4Rb4Au4Zn12H36 | 16.209 | 26 | −128958.07618 | 4.7970 6.0531 | 0.001 | 0.0026 |
| Our DFT code | r2scan+rvv10 | 500 | Cs4Rb4Au4Zn12H36 | 16.209 | 10 | −128958.05890 | 4.9649 5.8673 | 0.004 | 0.0005 |
| Our DFT code | r2scan+rvv10 | 500 | Cs4Rb4Au4Zn12H36 | 16.209 | 21 | −128958.06241 | 5.0021 5.8661 | 0.005 | 0.0002 |
| Our DFT code | r2scan+rvv10 | 500 | Cs4Rb4Au4Zn12H36 | 16.371 | 10 | −128958.05201 | 4.9059 5.8052 | −0.132 | 0.0004 |
| Our DFT code | r2scan+rvv10 | 500 | Cs4Rb4Au4Zn12H36 | 16.371 | 21 | −128958.05559 | 4.9407 5.8012 | −0.131 | 0.0006 |
| Our DFT code | r2scan+rvv10 | 500 | Cs4Rb4Au4Zn12H36 | 16.371 | 10 | −128958.04904 | 4.8448 5.7138 | −0.164 | 0.0006 |
| Our DFT code | r2scan+rvv10 | 500 | Cs4Rb4Au4Zn12H36 | 16.371 | 21 | −128958.05258 | 4.8830 5.7158 | −0.164 | 0.0002 |
| Our DFT code | r2scan+rvv10 | 500 | Cs4Rb4Au4Zn12H36 | 16.371 | 10 | −128958.04892 | 4.8964 5.7958 | −0.169 | 0.0010 |
| Our DFT code | r2scan+rvv10 | 500 | Cs4Rb4Au4Zn12H36 | 16.371 | 21 | −128958.05257 | 4.9334 5.7930 | −0.168 | 0.0003 |
| Our DFT code | r2scan+rvv10 | 500 | Cs4Rb4Au4Zn12H36 | 16.209 | 10 | −128958.05684 | 4.9666 5.8634 | 0.020 | 0.0008 |
| Our DFT code | r2scan+rvv10 | 500 | Cs4Rb4Au4Zn12H36 | 16.209 | 21 | −128958.06043 | 5.0038 5.8623 | 0.021 | 0.0002 |
| Our DFT code | r2scan+rvv10 | 500 | Cs4Rb4Au4Zn12H36 | 16.209 | 10 | −128958.05628 | 4.9709 5.8541 | 0.012 | 0.0004 |
| Our DFT code | r2scan+rvv10 | 500 | Cs4Rb4Au4Zn12H36 | 16.209 | 21 | −128958.05998 | 5.0072 5.8570 | 0.012 | 0.0003 |
| Our DFT code | r2scan+rvv10 | 500 | Cs4Rb4Au4Zn12H36 | 16.218 | 21 | −128958.06253 | 4.9960 5.8572 | −0.000 | 0.0008 |
| Our DFT code | r2scan+rvv10 | 500 | Cs4Rb4Au4Zn12H36 | 16.246 | 21 | −128958.01664 | 4.9683 5.8283 | 0.001 | 0.0008 |
| Our DFT code | r2scan+rvv10 | 500 | Cs4Rb4Au4Zn12H36 | 16.245 | 21 | −128958.01675 | 4.9698 5.8269 | −0.001 | 0.0010 |
| Our DFT code | r2scan+rvv10 | 500 | Cs4Rb4Au4Zn12H36 | 16.282 | 21 | −128957.87336 | 4.9395 5.7884 | −0.016 | 0.0005 |
| Our DFT code | r2scan+rvv10 | 500 | Cs4Rb4Au4Zn12H36 | 16.264 | 21 | −128957.87317 | 4.9468 5.7938 | −0.000 | 0.0006 |
| Our DFT code | r2scan+rvv10 | 500 | Cs4Rb4Au4Zn12H36 | 16.284 | 21 | −128957.65737 | 4.9344 5.7549 | −0.049 | 0.0008 |
| Our DFT code | r2scan+rvv10 | 500 | Cs4Rb4Au4Zn12H36 | 16.225 | 21 | −128957.65918 | 4.9567 5.7629 | −0.006 | 0.0005 |
| Our DFT code | r2scan+rvv10 | 500 | Cs4Rb4Au4Zn12H36 | 16.195 | 21 | −128957.65965 | 4.9715 5.7642 | 0.022 | 0.0006 |
| Our DFT code | r2scan+rvv10 | 500 | Cs4Rb4Au4Zn12H36 | 16.212 | 21 | −128957.66029 | 4.9662 5.7617 | 0.005 | 0.0002 |
| Our DFT code | r2scan+rvv10 | 500 | Cs4Rb4Au4Zn12H36 | 16.218 | 21 | −128957.66038 | 4.9655 5.7619 | 0.000 | 0.0006 |
| Our DFT code | r2scan+rvv10 | 500 | Cs4Rb4Au4Zn12H36 | 16.172 | 21 | −128957.57079 | 4.9716 5.7398 | 0.066 | 0.0004 |
| Our DFT code | r2scan+rvv10 | 500 | Cs4Rb4Au4Zn12H36 | 16.185 | 21 | −128957.67800 | 4.9652 5.7456 | −0.046 | 0.0003 |
| Our DFT code | r2scan+rvv10 | 500 | Cs4Rb4Au4Zn12H36 | 16.110 | 21 | −128957.76861 | 5.0225 5.7872 | −0.065 | 0.0003 |
| Our DFT code | r2scan+rvv10 | 500 | Cs4Rb4Au4Zn12H36 | 16.008 | 21 | −128957.83523 | 5.0946 5.8411 | −0.021 | 0.0003 |
| Our DFT code | r2scan+rvv10 | 500 | Cs4Rb4Au4Zn12H36 | 15.933 | 21 | −128957.86739 | 5.1573 5.8849 | 0.036 | 0.0005 |
| Our DFT code | r2scan+rvv10 | 500 | Cs4Rb4Au4Zn12H36 | 15.953 | 21 | −128957.86901 | 5.1592 5.8835 | 0.016 | 0.0004 |
| Our DFT code | r2scan+rvv10 | 500 | Cs4Rb4Au4Zn12H36 | 15.966 | 21 | −128957.86898 | 5.1513 5.8770 | 0.002 | 0.0004 |
| Our DFT code | r2scan+rvv10 | 500 | Cs4Rb4Au4Zn12H36 | 16.241 | 21 | −128957.76916 | 4.9544 5.7793 | 0.014 | 0.0008 |
| Our DFT code | r2scan+rvv10 | 500 | Cs4Rb4Au4Zn12H36 | 16.256 | 21 | −128957.77009 | 4.9471 5.7781 | −0.001 | 0.0008 |
| Our DFT code | r2scan+rvv10 | 500 | Cs4Rb4Au4Zn12H36 | 16.258 | 21 | −128957.77033 | 4.9453 5.7787 | −0.001 | 0.0008 |
| Our DFT code | r2scan+rvv10 | 500 | Cs4Rb4Au4Zn12H36 | 16.195 | 21 | −128957.55055 | 4.9741 5.7569 | 0.017 | 0.0005 |
| Our DFT code | r2scan+rvv10 | 500 | Cs4Rb4Au4Zn12H36 | 16.217 | 21 | −128957.61900 | 4.9702 5.7539 | 0.041 | 0.0004 |
| Our DFT code | r2scan+rvv10 | 500 | Cs4Rb4Au4Zn12H36 | 16.256 | 21 | −128957.72890 | 4.9764 5.7476 | −0.103 | 0.0004 |
| Our DFT code | r2scan+rvv10 | 500 | Cs4Rb4Au4Zn12H36 | 16.176 | 21 | −128957.82265 | 5.0161 5.7699 | −0.131 | 0.0002 |
| Our DFT code | r2scan+rvv10 | 500 | Cs4Rb4Au4Zn12H36 | 16.049 | 21 | −128957.89214 | 5.0981 5.8313 | −0.066 | 0.0005 |
| Our DFT code | r2scan+rvv10 | 500 | Cs4Rb4Au4Zn12H36 | 15.940 | 21 | −128957.92493 | 5.1654 5.8751 | 0.023 | 0.0010 |
| Our DFT code | r2scan+rvv10 | 500 | Cs4Rb4Au4Zn12H36 | 15.955 | 21 | −128957.92618 | 5.1680 5.8732 | 0.011 | 0.0005 |
| Our DFT code | r2scan+rvv10 | 500 | Cs4Rb4Au4Zn12H36 | 15.968 | 21 | −128957.92651 | 5.1614 5.8662 | −0.002 | 0.0009 |
| Our DFT code | r2scan+rvv10 | 500 | Cs4Rb4Au4Zn12H36 | 16.261 | 21 | −128957.82375 | 4.9455 5.7866 | 0.002 | 0.0004 |
